# A pull to the peak of the stress for S2: Ca2Hf3Se8S24

Its self-consistent runs, the preliminary ones and those for corrections included. Energies and band edges depend on the cutoff and k-points, and different programs and functionals share no zero. A gap that is reported also takes in k-points off these meshes
| Program | Functional | Cutoff (eV) | Cell | Å³/atom | k-points | Energy (eV) | Band edges on its mesh (eV) | Pressure (GPa) | Largest force (eV/Å) |
| --- | --- | --- | --- | --- | --- | --- | --- | --- | --- |
| Our DFT code | r2scan+rvv10 | 500 | Ca2Hf3Se8S24 | 25.112 | 7 | −116395.49769 | 5.4595 6.8998 | −0.000 | 0.0020 |
| Our DFT code | r2scan+rvv10 | 500 | Ca2Hf3Se8S24 | 25.112 | 26 | −116395.49760 | 5.4596 6.8741 | −0.000 | 0.0023 |
| Our DFT code | r2scan+rvv10 | 500 | Ca2Hf3Se8S24 | 25.221 | 10 | −116395.49084 | 5.4089 6.8511 | −0.060 | 0.0016 |
| Our DFT code | r2scan+rvv10 | 500 | Ca2Hf3Se8S24 | 25.474 | 10 | −116395.48356 | 5.2872 6.7595 | −0.219 | 0.0015 |
| Our DFT code | r2scan+rvv10 | 500 | Ca2Hf3Se8S24 | 25.474 | 10 | −116395.48367 | 5.3000 6.7407 | −0.216 | 0.0020 |
| Our DFT code | r2scan+rvv10 | 500 | Ca2Hf3Se8S24 | 25.220 | 10 | −116395.48507 | 5.4053 6.8541 | −0.040 | 0.0013 |
| Our DFT code | r2scan+rvv10 | 500 | Ca2Hf3Se8S24 | 25.220 | 10 | −116395.48746 | 5.4128 6.8430 | −0.062 | 0.0024 |
| Our DFT code | r2scan+rvv10 | 500 | Ca2Hf3Se8S24 | 25.220 | 10 | −116395.48667 | 5.4081 6.8529 | −0.057 | 0.0012 |
| Our DFT code | r2scan+rvv10 | 500 | Ca2Hf3Se8S24 | 25.246 | 10 | −116395.49113 | 5.3967 6.8407 | −0.076 | 0.0015 |
| Our DFT code | r2scan+rvv10 | 500 | Ca2Hf3Se8S24 | 25.637 | 10 | −116395.40264 | 5.2331 6.6871 | −0.243 | 0.0009 |
| Our DFT code | r2scan+rvv10 | 500 | Ca2Hf3Se8S24 | 25.667 | 10 | −116395.40280 | 5.2196 6.6753 | −0.260 | 0.0010 |
| Our DFT code | r2scan+rvv10 | 500 | Ca2Hf3Se8S24 | 26.201 | 10 | −116395.16407 | 5.0073 6.4917 | −0.392 | 0.0017 |
| Our DFT code | r2scan+rvv10 | 500 | Ca2Hf3Se8S24 | 26.266 | 10 | −116395.16464 | 4.9806 6.4667 | −0.429 | 0.0008 |
| Our DFT code | r2scan+rvv10 | 500 | Ca2Hf3Se8S24 | 26.838 | 10 | −116394.84361 | 4.7600 6.2774 | −0.484 | 0.0013 |
| Our DFT code | r2scan+rvv10 | 500 | Ca2Hf3Se8S24 | 26.883 | 10 | −116394.84563 | 4.7416 6.2631 | −0.506 | 0.0021 |
| Our DFT code | r2scan+rvv10 | 500 | Ca2Hf3Se8S24 | 26.892 | 10 | −116394.84635 | 4.7375 6.2614 | −0.511 | 0.0010 |
| Our DFT code | r2scan+rvv10 | 500 | Ca2Hf3Se8S24 | 27.490 | 10 | −116394.55063 | 4.5109 6.1287 | −0.243 | 0.0009 |
| Our DFT code | r2scan+rvv10 | 500 | Ca2Hf3Se8S24 | 27.736 | 10 | −116394.60528 | 4.4378 6.0354 | −0.380 | 0.0022 |
| Our DFT code | r2scan+rvv10 | 500 | Ca2Hf3Se8S24 | 27.738 | 10 | −116394.60621 | 4.4295 6.0338 | −0.386 | 0.0014 |
| Our DFT code | r2scan+rvv10 | 500 | Ca2Hf3Se8S24 | 27.732 | 10 | −116394.60625 | 4.4305 6.0350 | −0.386 | 0.0014 |
| Our DFT code | r2scan+rvv10 | 500 | Ca2Hf3Se8S24 | 26.582 | 10 | −116395.01124 | 4.8560 6.3630 | −0.485 | 0.0012 |
| Our DFT code | r2scan+rvv10 | 500 | Ca2Hf3Se8S24 | 27.195 | 10 | −116394.67931 | 4.6257 6.1644 | −0.495 | 0.0019 |
| Our DFT code | r2scan+rvv10 | 500 | Ca2Hf3Se8S24 | 27.194 | 10 | −116394.68017 | 4.6266 6.1657 | −0.491 | 0.0019 |
| Our DFT code | r2scan+rvv10 | 500 | Ca2Hf3Se8S24 | 27.198 | 10 | −116394.68054 | 4.6243 6.1643 | −0.487 | 0.0020 |
| Our DFT code | r2scan+rvv10 | 500 | Ca2Hf3Se8S24 | 26.738 | 10 | −116394.92969 | 4.7959 6.3113 | −0.502 | 0.0022 |
| Our DFT code | r2scan+rvv10 | 500 | Ca2Hf3Se8S24 | 27.046 | 10 | −116394.76270 | 4.6790 6.2117 | −0.508 | 0.0015 |
